# Inelastic neutron scattering: Sm4Au3Br11, polymorph S8

The nominal charges in Sm4Au3Br11 are Sm +2, Au +1 and Br -1.

Inelastic neutron scattering of polymorph S8: peaks of a powder's coherent one-phonon spectrum at 20 K, from the learned potential's phonons, averaged over Q from 2 to 10 1/Å
A peak is a bin, 0.32 meV wide, that stands over three combined standard errors above the dip between it and any higher one. The search starts after the first bin that lies wholly above 0.1 THz, and at most the ten highest are listed.
| Energy (meV) | THz | S (fm² per meV and atom) | Standard error of S over ten batches of directions |
| --- | --- | --- | --- |
| 1.7 | 0.42 | 0.4213 | ±0.0171 |
| 3.0 | 0.73 | 0.2629 | ±0.0076 |
| 7.8 | 1.88 | 0.1846 | ±0.0050 |
| 10.3 | 2.49 | 0.2119 | ±0.0028 |
| 10.9 | 2.64 | 0.1862 | ±0.0022 |
| 12.5 | 3.03 | 0.1383 | ±0.0021 |
| 13.5 | 3.25 | 0.1369 | ±0.0023 |
| 14.7 | 3.56 | 0.1633 | ±0.0023 |
| 16.3 | 3.94 | 0.1815 | ±0.0041 |
| 18.8 | 4.56 | 0.0965 | ±0.0019 |

Limits and warnings
The bars cover the sampling alone. Incoherent scattering, absorption, scattering by several phonons and the modes' widths are left out, as is which Q and E an instrument can reach.
For these phonons DFT's structure of S8 was relaxed afresh in the learned potential, which changed it by −4.4% in volume and up to 0.37 Å in an atom's place. The phonons are those of the result, which can differ from the search's structure too.
For Au in S8 48% of the rms force isn't harmonic at 600 K, so that element's motion is rough from there.
No separate long-range electric term is added to the phonons, so the splitting of longitudinal from transverse optical modes is missing at Γ and rough near it.
Neutrons are strongly absorbed by natural Sm, and that absorption is left out.
The potential has no spins, and magnetic scattering is left out.
The scattering length of Sm is complex and depends on energy, and one real number is used for it.

Wall time and hardware
The phonons, the pair distributions and the neutron spectra together, in the learned potential, for S8 (36 atoms in the cell): 32 s on one H100 and 20 CPU cores, both shared with up to five other calculations.
